# A shear to the peak of the stress for S79: NaFeCuO2

Its self-consistent runs, the preliminary ones and those for corrections included. Energies and band edges depend on the program, functional, cutoff and k-points. A gap that is reported also takes in k-points off these meshes
| Program | Functional | Cutoff (eV) | Cell | Å³/atom | k-points | Energy (eV) | Band edges on its mesh (eV) | Pressure (GPa) | Largest force (eV/Å) |
| --- | --- | --- | --- | --- | --- | --- | --- | --- | --- |
| Our DFT code | r2scan+rvv10 (spin) | 500 | Na4Cu4Fe4O8 | 11.994 | 14 | −54963.13787 | 9.9703 10.4593 | 0.274 | 0.0434 |
| Our DFT code | r2scan+rvv10 (spin) | 500 | Na4Cu4Fe4O8 | 12.072 | 24 | −54963.14130 | 9.8009 10.4283 | 0.001 | 0.0015 |
| Our DFT code | r2scan+rvv10 (spin) | 500 | Na4Cu4Fe4O8 | 12.072 | 46 | −54963.14130 | 9.8690 10.3836 | 0.002 | 0.0014 |
| Our DFT code | r2scan+rvv10 (spin) | 500 | Na4Cu4Fe4O8 | 12.072 | 40 | −54963.14137 | 9.8344 10.4286 | 0.000 | 0.0015 |
| Our DFT code | r2scan+rvv10 (spin) | 500 | Na4Cu4Fe4O8 | 12.072 | 46 | −54963.13868 | 9.8682 10.3840 | 0.005 | 0.0015 |
| Our DFT code | r2scan+rvv10 (spin) | 500 | Na4Cu4Fe4O8 | 12.193 | 46 | −54963.12756 | 9.7361 10.2776 | −0.799 | 0.0011 |
| Our DFT code | r2scan+rvv10 (spin) | 500 | Na4Cu4Fe4O8 | 12.193 | 46 | −54963.12179 | 9.7149 10.2578 | −1.018 | 0.0007 |
| Our DFT code | r2scan+rvv10 (spin) | 500 | Na4Cu4Fe4O8 | 12.193 | 46 | −54963.13352 | 9.7051 10.2638 | −0.504 | 0.0006 |
| Our DFT code | r2scan+rvv10 (spin) | 500 | Na4Cu4Fe4O8 | 12.075 | 46 | −54963.13868 | 9.8644 10.3813 | −0.002 | 0.0004 |
| Our DFT code | r2scan+rvv10 (spin) | 500 | Na4Cu4Fe4O8 | 12.082 | 46 | −54963.09948 | 9.8413 10.3782 | 0.004 | 0.0012 |
| Our DFT code | r2scan+rvv10 (spin) | 500 | Na4Cu4Fe4O8 | 12.090 | 46 | −54963.09966 | 9.8257 10.3685 | 0.006 | 0.0022 |
| Our DFT code | r2scan+rvv10 (spin) | 500 | Na4Cu4Fe4O8 | 12.092 | 46 | −54963.09967 | 9.8228 10.3657 | 0.001 | 0.0003 |
| Our DFT code | r2scan+rvv10 (spin) | 500 | Na4Cu4Fe4O8 | 12.115 | 46 | −54962.99043 | 9.7702 10.3426 | −0.003 | 0.0017 |
| Our DFT code | r2scan+rvv10 (spin) | 500 | Na4Cu4Fe4O8 | 12.119 | 46 | −54962.99063 | 9.7657 10.3354 | 0.013 | 0.0015 |
| Our DFT code | r2scan+rvv10 (spin) | 500 | Na4Cu4Fe4O8 | 12.126 | 46 | −54962.99061 | 9.7594 10.3280 | −0.001 | 0.0006 |
| Our DFT code | r2scan+rvv10 (spin) | 500 | Na4Cu4Fe4O8 | 12.158 | 46 | −54962.99789 | 9.7258 10.2295 | −0.113 | 0.0012 |
| Our DFT code | r2scan+rvv10 (spin) | 500 | Na4Cu4Fe4O8 | 12.090 | 46 | −54963.00479 | 9.7991 10.3063 | −0.016 | 0.0016 |
| Our DFT code | r2scan+rvv10 (spin) | 500 | Na4Cu4Fe4O8 | 12.089 | 46 | −54963.00487 | 9.7988 10.3067 | −0.001 | 0.0004 |
| Our DFT code | r2scan+rvv10 (spin) | 500 | Na4Cu4Fe4O8 | 12.109 | 46 | −54963.05108 | 9.7766 10.3497 | 0.004 | 0.0018 |
| Our DFT code | r2scan+rvv10 (spin) | 500 | Na4Cu4Fe4O8 | 12.110 | 46 | −54963.05113 | 9.7762 10.3488 | −0.001 | 0.0006 |
| Our DFT code | r2scan+rvv10 (spin) | 500 | Na4Cu4Fe4O8 | 12.142 | 46 | −54962.96074 | 9.7462 10.2330 | 0.016 | 0.0010 |
| Our DFT code | r2scan+rvv10 (spin) | 500 | Na4Cu4Fe4O8 | 12.149 | 46 | −54962.96079 | 9.7396 10.2262 | −0.002 | 0.0010 |
| Our DFT code | r2scan+rvv10 (spin) | 500 | Na4Cu4Fe4O8 | 12.118 | 46 | −54963.02187 | 9.7623 10.3394 | −0.001 | 0.0006 |
| Our DFT code | r2scan+rvv10 (spin) | 500 | Na4Cu4Fe4O8 | 12.133 | 46 | −54962.95993 | 9.7583 10.3051 | 0.001 | 0.0010 |
| Our DFT code | r2scan+rvv10 (spin) | 500 | Na4Cu4Fe4O8 | 12.136 | 46 | −54962.95988 | 9.7562 10.3028 | 0.001 | 0.0005 |
